# Charges and bonding: TiBe2Se3O10, polymorph S6

Calculated with VASP (r²SCAN+rVV10, r²SCAN and HSE06).

The nominal charges in TiBe2Se3O10 are Ti +4, Be +2, Se +4 and O -2.

Charges and bonding of TiBe2Se3O10 in polymorph S6
Structure: S6 (P1), 16 atoms
Method: Bader basins of the density in r²SCAN with rVV10, by critic2

Bader charges (e) and basin volumes (Å³), as each element's mean (± is the change with lighter settings and to HSE06, and at least 0.01)
Ti: +2.27 ± 0.07, nominal charge +4, volume 8.2
Be: +1.75 ± 0.01, nominal charge +2, volume 1.4
Se: +2.10 ± 0.04, nominal charge +4, volume 15.7, sites from +2.07 to +2.13
O: -1.20 ± 0.02, nominal charge -2, volume 15.4, sites from -1.26 to -1.11
Nominal charges are assumed with the formula, for every polymorph alike, and need not be this structure's oxidation states

Hirshfeld charges (e), as each element's mean
Ti +0.56, Be +0.15, Se +0.56, O -0.25

Least density on the line between neighbours (e/Å³), as a mean, with their mean distance and the ELF there
Se–O: 1.40 at 1.71 Å, ELF 0.76
Ti–O: 0.84 at 1.91 Å, ELF 0.22
Be–O: 0.51 at 1.63 Å, ELF 0.64
Only the outer shell of Be counts in this ELF, which raises it beside that element even where a bond is ionic. A high value there doesn't show covalent bonding.

Range of the smooth density's electrostatic energy at the nuclei, among each element's sites (eV; not core levels: no exchange, correlation or one-centre terms)
Ti 0.00, Be 0.19, Se 0.44, O 1.09

Wall time and hardware
Rough PBE steps, only to start the orbitals (for the charges), in VASP at 600 eV, 16 atoms of S6 (P1), 42 k-points, 62 bands: 101 s on 16 CPU cores (Intel(R) Xeon(R) Processor @ 2.80GHz)
r²SCAN+rVV10, self-consistent (for the charges), in VASP at 600 eV, 16 atoms of S6 (P1), 42 k-points, 62 bands: 182 s on 16 CPU cores (Intel(R) Xeon(R) Processor @ 2.80GHz)
r²SCAN+rVV10, ELF of converged orbitals (for the charges), in VASP at 600 eV, 16 atoms of S6 (P1), 42 k-points, 64 bands: 7 s on 16 CPU cores (Intel(R) Xeon(R) Processor @ 2.80GHz)
Rough PBE steps, only to start the orbitals (for the charges' error bars), in VASP at 500 eV, 16 atoms of S6 (P1), 8 k-points, 62 bands: 12 s on 16 CPU cores (AMD EPYC)
r²SCAN, self-consistent (for the charges' error bars), in VASP at 500 eV, 16 atoms of S6 (P1), 8 k-points, 62 bands: 21 s on 16 CPU cores (AMD EPYC)
HSE06, self-consistent from converged r²SCAN orbitals (for the charges' error bars), in VASP at 500 eV, 16 atoms of S6 (P1), 8 k-points, 60 bands: 255 s on 16 CPU cores (AMD EPYC)
Bader basins in critic2, 16 atoms of S6 (P1), grid 72×100×108: 3.4 s with 16 CPU threads (Intel(R) Xeon(R) Processor @ 2.80GHz)
Hirshfeld charges in critic2, 16 atoms of S6 (P1), grid 72×100×108: 7.4 s with 16 CPU threads (Intel(R) Xeon(R) Processor @ 2.80GHz)
